# A search for spin spirals for F1: Mn2Si3S9O

Its self-consistent runs, the preliminary ones and those for corrections included. Energies and band edges depend on the cutoff and k-points, and different programs and functionals share no zero. A gap that is reported also takes in k-points off these meshes
| Program | Functional | Cutoff (eV) | Cell | Å³/atom | k-points | Energy (eV) | Band edges on its mesh (eV) | Pressure (GPa) | Largest force (eV/Å) |
| --- | --- | --- | --- | --- | --- | --- | --- | --- | --- |
| Our DFT code | r2scan+rvv10 (spin) | 500 | Mn4Si6O2S18 | 22.733 | 18 | −36896.98324 | 4.1471 6.1167 | −0.224 | 0.1674 |
| Our DFT code | r2scan+rvv10 (spin) | 500 | Mn4Si6O2S18 | 22.733 | 19 | −36896.84160 | 4.1669 6.1873 | −0.041 | 0.0978 |
| Our DFT code | r2scan+rvv10 (spin) | 500 | Mn4Si6O2S18 | 22.733 | 19 | −36896.91638 | 4.2110 6.1695 | −0.154 | 0.1680 |
| Our DFT code | r2scan+rvv10 (spin) | 500 | Mn4Si6O2S18 | 22.733 | 16 | −36896.92166 | 4.3654 6.1927 | −0.143 | 0.2099 |
| Our DFT code | r2scan+rvv10 (spin) | 500 | Mn4Si6O2S18 | 22.733 | 16 | −36896.82374 | 4.3978 6.1554 | −0.037 | 0.0914 |
| Our DFT code | r2scan+rvv10 (spin) | 500 | Mn4Si6O2S18 | 22.733 | 19 | −36896.83395 | 4.3592 6.1440 | −0.047 | 0.2202 |
| Our DFT code | r2scan+rvv10 (spin) | 500 | Mn4Si6O2S18 | 22.733 | 18 | −36896.89865 | 4.0875 6.1108 | −0.118 | 0.1553 |
| Our DFT code | r2scan+rvv10 (spin) | 500 | Mn4Si6O2S18 | 22.733 | 19 | −36896.86077 | 4.4064 6.0887 | −0.074 | 0.1803 |
| Our DFT code | r2scan+rvv10 (spin) | 500 | Mn4Si6O2S18 | 22.733 | 18 | −36896.82786 | 4.2680 6.1581 | −0.041 | 0.0922 |
| Our DFT code | r2scan+rvv10 (spin) | 500 | Mn4Si6O2S18 | 22.733 | 18 | −36896.83805 | 4.2756 6.1844 | −0.038 | 0.0980 |
| Our DFT code | r2scan+rvv10 (spin) | 500 | Mn2Si3O1S9 | 22.733 | 31 | −18448.49027 | 4.2856 6.0857 | −0.222 | 0.1709 |
| Our DFT code | r2scan+rvv10 (spin) | 500 | Mn4Si6O2S18 | 22.733 | 18 | −36896.73291 | 4.4731 6.0722 | 0.084 | 0.0484 |
| Our DFT code | r2scan+rvv10 (spin) | 500 | Mn4Si6O2S18 | 22.733 | 19 | −36896.73318 | 4.4812 6.0916 | 0.084 | 0.0484 |
| Our DFT code | r2scan+rvv10 (spin) | 500 | Mn4Si6O2S18 | 22.733 | 16 | −36896.73288 | 4.4941 6.0862 | 0.084 | 0.0484 |
| Our DFT code | r2scan+rvv10 (spin) | 500 | Mn4Si6O2S18 | 22.733 | 19 | −36896.73287 | 4.4919 6.0852 | 0.084 | 0.0484 |
| Our DFT code | r2scan+rvv10 (spin) | 500 | Mn4Si6O2S18 | 22.733 | 18 | −36896.73294 | 4.4602 6.0782 | 0.084 | 0.0484 |
| Our DFT code | r2scan+rvv10 (spin) | 500 | Mn4Si6O2S18 | 22.733 | 18 | −36896.73316 | 4.4652 6.0791 | 0.084 | 0.0484 |
| Our DFT code | r2scan+rvv10 (spin) | 500 | Mn4Si6O2S18 | 22.733 | 18 | −36896.73315 | 4.4744 6.0907 | 0.084 | 0.0484 |
| Our DFT code | r2scan+rvv10 (spin) | 500 | Mn2Si3O1S9 | 22.733 | 31 | −18448.36647 | 4.4616 6.0862 | 0.084 | 0.0484 |
| Our DFT code | r2scan+rvv10 (non-collinear) | 500 | Mn6Si9O3S27 | 22.733 | 22 | −55345.47384 | 4.2366 6.0932 |  |  |
| Our DFT code | r2scan+rvv10 (spin) | 500 | Mn4Si6O2S18 | 22.733 | 31 | −36896.98326 | 4.1490 6.1141 | −0.224 | 0.1674 |
